# The removal of an element for S1: Rb3Cu2SeBr3

Its self-consistent runs, the preliminary ones and those for corrections included. Energies and band edges depend on the cutoff and k-points, and different programs and functionals share no zero
| Program | Functional | Cutoff (eV) | Cell | Å³/atom | k-points | Energy (eV) | Pressure (GPa) | Largest force (eV/Å) |
| --- | --- | --- | --- | --- | --- | --- | --- | --- |
| VASP | r2scan+rvv10 (spin) | 500 | Rb1Br1 | 35.125 | 10 | −32.89700 |  | 0.0000 |
| VASP | r2scan+rvv10 | 600 | Rb1Br1 | 33.980 | 8 | −32.90203 | 0.019 | 0.0000 |
| VASP | r2scan+rvv10 | 600 | Rb1Br1 | 33.980 | 20 | −32.90230 | 0.028 | 0.0000 |
| VASP | r2scan+rvv10 (spin) | 500 | Rb1Br1 | 41.707 | 8 | −32.89345 |  | 0.0000 |
| VASP | r2scan+rvv10 | 600 | Rb1Br1 | 40.230 | 8 | −32.89887 | 0.018 | 0.0000 |
| VASP | r2scan+rvv10 | 600 | Rb1Br1 | 40.230 | 16 | −32.89905 | 0.025 | 0.0000 |
